# Phonons of P4N6O in DFT: Al5N3P2O12

Calculated with VASP (r²SCAN+rVV10) and phonopy.

## The displacements

| Run | Atom | Displacement (Å) | Energy above the undisplaced cell (meV) | Restoring force over displacement (eV/Å²) | Electronic steps |
| --- | --- | --- | --- | --- | --- |
| 1 | P 1 | −0.0106 −0.0120 −0.0120 | 7.58 | 38.484 | 12 |
| 2 | P 1 | −0.0106 0.0120 0.0120 | 12.30 | 61.389 | 12 |
| 3 | P 17 | −0.0106 −0.0120 −0.0120 | 10.36 | 52.576 | 12 |
| 4 | P 17 | −0.0106 0.0120 0.0120 | 11.56 | 56.965 | 12 |
| 5 | N 33 | −0.0106 −0.0120 −0.0120 | 2.53 | 13.138 | 12 |
| 6 | N 33 | −0.0106 0.0120 0.0120 | 14.62 | 75.795 | 12 |
| 7 | N 33 | −0.0106 0.0120 −0.0120 | 1.76 | 12.558 | 12 |
| 8 | N 65 | −0.0106 −0.0120 −0.0120 | 4.73 | 23.706 | 12 |
| 9 | N 65 | −0.0106 0.0120 0.0120 | 9.04 | 47.723 | 12 |
| 10 | O 81 | −0.0106 −0.0120 −0.0120 | 7.56 | 38.644 | 12 |
| 11 | O 81 | −0.0106 0.0120 0.0120 | 0.75 | 4.619 | 12 |
| 12 | P 1 | 0.0106 0.0120 0.0120 | 8.03 | 41.303 | 12 |
| 13 | P 1 | 0.0106 −0.0120 −0.0120 | 12.85 | 66.129 | 12 |
| 14 | P 17 | 0.0106 0.0120 0.0120 | 10.37 | 52.840 | 12 |
| 15 | P 17 | 0.0106 −0.0120 −0.0120 | 10.56 | 55.369 | 12 |
| 16 | N 33 | 0.0106 0.0120 0.0120 | 2.37 | 13.100 | 12 |
| 17 | N 33 | 0.0106 −0.0120 −0.0120 | 14.90 | 73.617 | 12 |
| 18 | N 33 | 0.0106 −0.0120 0.0120 | 2.96 | 12.769 | 12 |
| 19 | N 65 | 0.0106 0.0120 0.0120 | 4.33 | 23.279 | 12 |
| 20 | N 65 | 0.0106 −0.0120 −0.0120 | 10.00 | 49.202 | 12 |
| 21 | O 81 | 0.0106 0.0120 0.0120 | 7.56 | 38.644 | 12 |
| 22 | O 81 | 0.0106 −0.0120 −0.0120 | 0.75 | 4.619 | 12 |

## The run that the report quotes

```
DAV:   6    -0.821457899746E+03    0.18861E-04   -0.22805E-03   984   0.153E-01    0.189E-01
DAV:   7    -0.821457885575E+03    0.14171E-04   -0.17704E-04   864   0.416E-02    0.593E-02
DAV:   8    -0.821457858460E+03    0.27115E-04   -0.82041E-05   952   0.402E-02    0.568E-02
DAV:   9    -0.821457846535E+03    0.11925E-04   -0.24270E-05   800   0.128E-02    0.297E-02
DAV:  10    -0.821457839508E+03    0.70267E-05   -0.20961E-06   448   0.659E-03    0.176E-02
DAV:  11    -0.821457832268E+03    0.72400E-05   -0.27267E-06   432   0.408E-03    0.462E-03
DAV:  12    -0.821457830472E+03    0.17963E-05   -0.48160E-07   424   0.443E-03
   1 F= -.82145783E+03 E0= -.82145783E+03  d E =-.966196E-18
```

```
  FREE ENERGIE OF THE ION-ELECTRON SYSTEM (eV)
  ---------------------------------------------------
  free  energy   TOTEN  =      -821.45783047 eV

  energy  without entropy=     -821.45783047  energy(sigma->0) =     -821.45783047
 POSITION                                       TOTAL-FORCE (eV/Angst)
 -----------------------------------------------------------------------------------
    -11.08164      2.57055     -8.88589        -0.941411      0.564962      1.082357
    -11.09228      9.42744     -2.03772        -0.003948      0.026399     -0.015012
    -11.09228      2.58254     -2.03772        -0.006745      0.025825     -0.020921
     -5.01430      2.58254     -2.03772        -0.009321      0.026664     -0.013430
     -8.05329      0.83992     -8.21659         0.000183     -0.029268      0.026315
     -8.05329      7.68483     -1.38039        -0.003290     -0.018922      0.018914
     -8.05329      0.83992     -1.38039        -0.008861     -0.031117      0.006476
     -1.97531      0.83992     -1.38039        -0.014749     -0.030459      0.011136
    -13.21963     11.10728     -2.03772         0.018453     -0.026599     -0.006473
    -13.21963      4.26237     -8.87392         0.075555     -0.070922      0.019865
     -7.14165      4.26237     -2.03772         0.007940     -0.027770     -0.014013
    -13.21963      4.26237     -2.03772         0.011878     -0.030434     -0.017645
     -4.10267     -0.83992     -1.38039        -0.000365      0.019120      0.021391
    -10.18064     -0.83992     -1.38039         0.014722      0.027755      0.005021
    -10.18064      6.00499     -1.38039         0.015285      0.031104      0.008880
    -10.18064     -0.83992     -8.21659         0.003919      0.020260      0.026543
     -7.14165      4.26237      2.03772         0.023501     -0.026536      0.004100
     -7.14165     -2.58254     -4.79849        -0.007117     -0.016005      0.034939
     -7.14165      4.26237     -4.79849         0.007482     -0.027689      0.014151
    -13.21963      4.26237     -4.79849         0.025820     -0.039144     -0.014702
    -10.18064      6.00499      1.38039         0.014127      0.032780     -0.011874
    -10.18064     -0.83992     -5.45582         0.010876      0.029883     -0.006033
    -10.18064      6.00499     -5.45582        -0.000495      0.018271     -0.021565
    -16.25862      6.00499     -5.45582         0.005112      0.019225     -0.027916
     -5.01430     -4.26237     -4.79849        -0.035273      0.056386     -0.052526
     -5.01430      2.58254      2.03772        -0.003556      0.025623      0.015524
    -11.09228      2.58254     -4.79849        -0.018562      0.033351     -0.005004
     -5.01430      2.58254     -4.79849        -0.008890      0.027104      0.013647
    -14.13127      7.68483     -5.45582         0.003913     -0.027423     -0.030879
     -8.05329      7.68483     -5.45582        -0.016853     -0.031811     -0.010130
     -8.05329      0.83992     -5.45582        -0.012862     -0.029451     -0.004180
     -8.05329      7.68483      1.38039        -0.000207     -0.016219     -0.023009
     -9.74458      0.93308    -10.25431         0.054987     -0.048725     -0.077345
     -9.74458      7.77798     -3.41810        -0.008846      0.022926     -0.000566
     -9.74458      0.93308     -3.41810        -0.010164      0.022426     -0.001655
     -3.66660      0.93308     -3.41810        -0.011091      0.023435      0.000926
     -6.70559      2.48938     -6.83620        -0.008686     -0.022513      0.003029
    -12.78357      2.48938     -6.83620         0.028620     -0.018878     -0.053403
     -6.70559      2.48938      0.00000        -0.008275     -0.026032     -0.003272
     -6.70559     -4.35553     -6.83620        -0.016836     -0.022375     -0.006515
    -11.52834      4.35553     -6.83620         0.021127     -0.020971     -0.051004
    -11.52834     11.20044     -0.00000         0.010290      0.021542     -0.000612
    -11.52834      4.35553     -0.00000         0.007221      0.031042     -0.008924
     -5.45037      4.35553     -0.00000         0.009180      0.022938     -0.000209
     -8.48935      5.91183      3.41810         0.009248     -0.012252      0.000351
     -8.48935     -0.93308     -3.41810         0.017736     -0.032914      0.012418
     -8.48935      5.91183     -3.41810         0.008464     -0.022171      0.000284
    -14.56733      5.91183     -3.41810         0.025987     -0.049810     -0.001687
     -3.03899     -3.42245     -3.41810         0.070696      0.052329     -0.028751
     -3.03899      3.42245      3.41810         0.015825      0.008627      0.008032
     -9.11697      3.42245     -3.41810        -0.004859     -0.002214     -0.002073
     -3.03899      3.42245     -3.41810         0.002542     -0.002748     -0.002587
     -0.00000      0.00000      0.00000        -0.002905      0.000332     -0.002209
     -6.07798      0.00000      0.00000         0.012691     -0.016623     -0.001566
     -6.07798      6.84491      0.00000        -0.010951      0.012841      0.001980
     -6.07798      0.00000     -6.83620         0.003992     -0.000992      0.001969
    -12.15596     10.26736     -1.26925        -0.008581      0.004967     -0.005195
    -12.15596      3.42245     -8.10545         0.437021     -0.346743     -0.325626
     -6.07798      3.42245     -1.26925         0.001149      0.001527     -0.000924
    -12.15596      3.42245     -1.26925        -0.002268      0.002155      0.006661
     -3.03899      0.00000     -2.14885         0.010961      0.002392     -0.005777
     -9.11697     -0.00000     -2.14885        -0.006243      0.006257      0.011210
     -9.11697      6.84491     -2.14885        -0.006813     -0.005786      0.000804
     -9.11697      0.00000     -8.98506        -0.017136      0.030310     -0.029055
     -6.07798      3.42245      1.26925        -0.009191      0.007994      0.008314
     -6.07798     -3.42245     -5.56695         0.051655     -0.039300      0.023806
     -6.07798      3.42245     -5.56695         0.000649      0.000482     -0.000539
    -12.15596      3.42245     -5.56695         0.000327     -0.001804      0.052390
     -9.11697      6.84491      2.14885        -0.006708     -0.009745      0.003664
     -9.11697     -0.00000     -4.68735        -0.000194      0.002645     -0.015146
     -9.11697      6.84491     -4.68735         0.009363      0.006075     -0.000388
    -15.19494      6.84491     -4.68735        -0.015831      0.026416      0.039186
    -10.37062      2.46024    -10.25431         0.296231     -0.110080     -0.511801
    -10.37062      9.30514     -3.41810         0.003666     -0.021221     -0.000202
    -10.37062      2.46024     -3.41810         0.024414     -0.016979      0.015629
     -4.29264      2.46024     -3.41810         0.016952     -0.014334      0.000022
     -7.33163      0.96222     -6.83620         0.013228      0.014592     -0.015520
     -7.33163      7.80712     -0.00000         0.006676     -0.027871     -0.000672
     -7.33163      0.96222     -0.00000         0.003093      0.024695      0.014734
     -1.25366      0.96222      0.00000         0.026996      0.020487      0.000985
     -7.86331      4.38467      3.41810        -0.055693     -0.020966     -0.006327
     -7.86331     -2.46024     -3.41810        -0.044739      0.019362     -0.078962
     -7.86331      4.38467     -3.41810        -0.012024      0.016558      0.000188
    -13.94129      4.38467     -3.41810        -0.033603      0.033520      0.018596
    -10.90230      5.88269     -6.83620         0.000725      0.028163     -0.003953
    -16.98028      5.88269     -6.83620        -0.015835     -0.014754      0.015544
    -10.90230      5.88269     -0.00000        -0.025550     -0.021234      0.001943
    -10.90230     -0.96222     -6.83620        -0.004951     -0.021940     -0.014144
 -----------------------------------------------------------------------------------
    total drift:                               -0.000071      0.000220      0.000052
```

## Frequencies at the wave vectors that the supercell holds, in THz

(0.000, 0.500, 0.500): 1.83i 1.83i 2.52 2.52 3.19 3.19 5.77 5.77 6.03 6.03 7.11 7.11 7.57 7.57 8.64 8.64 9.18 9.18 10.24 10.24 10.89 10.89 11.81 11.81 13.02 13.02 13.68 13.68 14.22 14.22 14.48 14.48 15.07 15.07 16.73 16.73 18.59 18.59 20.62 20.62 21.75 21.75 22.62 22.62 24.13 24.13 26.71 26.71 26.73 26.73 28.41 28.41 30.89 30.89 32.45 32.45 35.89 35.89 39.53 39.53 40.94 40.94 41.09 41.09 44.02 44.02

(0.500, 0.000, 0.500): 1.38i 1.38i 0.80 0.80 3.86 3.86 4.15 4.15 5.49 5.49 6.30 6.30 8.64 8.64 9.09 9.09 9.23 9.23 11.40 11.40 11.58 11.58 11.74 11.74 12.75 12.75 12.96 12.96 13.46 13.46 13.81 13.81 15.82 15.82 17.44 17.44 18.15 18.15 21.37 21.37 21.46 21.46 23.08 23.08 24.14 24.14 24.96 24.96 27.54 27.54 28.43 28.43 30.84 30.84 31.92 31.92 37.13 37.13 39.49 39.49 40.69 40.69 41.97 41.97 42.68 42.68

(0.500, 0.500, 0.000): 0.90 0.90 2.58 2.58 3.69 3.69 4.43 4.43 6.80 6.80 7.16 7.16 7.28 7.28 8.25 8.25 9.60 9.60 9.62 9.62 11.35 11.35 12.26 12.26 12.83 12.83 13.00 13.00 14.13 14.13 14.53 14.53 16.71 16.71 17.33 17.33 17.49 17.49 19.68 19.68 20.70 20.70 24.12 24.12 24.44 24.44 26.14 26.14 26.69 26.69 28.51 28.51 29.46 29.46 33.94 33.94 35.92 35.92 39.50 39.50 40.29 40.29 41.41 41.41 44.43 44.43

Further known sources of error: the phonons' missing dipole–dipole term.
